# Phonons of Na3TeF in DFT: Na4SrTe2F2

Calculated with VASP (r²SCAN+rVV10) and phonopy.

## The displacements

| Run | Atom | Displacement (Å) | Energy above the undisplaced cell (meV) | Restoring force over displacement (eV/Å²) | Electronic steps |
| --- | --- | --- | --- | --- | --- |
| 1 | Na 1 | 0.0179 0.0089 0.0000 | 0.82 | 2.367 | 17 |
| 2 | Na 1 | 0.0000 −0.0179 0.0089 | 0.98 | 3.478 | 12 |
| 3 | Na 1 | 0.0089 0.0000 −0.0179 | 0.81 | 1.953 | 13 |
| 4 | Te 28 | 0.0179 0.0089 0.0000 | 1.09 | 3.665 | 12 |
| 5 | F 37 | 0.0179 0.0089 0.0000 | 1.09 | 3.685 | 12 |
| 6 | Na 1 | −0.0179 −0.0089 0.0000 | 0.81 | 2.371 | 11 |
| 7 | Na 1 | 0.0000 0.0179 −0.0089 | 0.99 | 3.477 | 13 |
| 8 | Na 1 | −0.0089 0.0000 0.0179 | 0.81 | 1.967 | 12 |
| 9 | Te 28 | −0.0179 −0.0089 0.0000 | 1.09 | 3.665 | 15 |
| 10 | F 37 | −0.0179 −0.0089 0.0000 | 1.09 | 3.683 | 15 |

## The run that the report quotes

```
DAV:   6    -0.425361554261E+03    0.19952E-03   -0.34958E-04   432   0.992E-02    0.142E-01
DAV:   7    -0.425361104269E+03    0.44999E-03   -0.41981E-04   544   0.158E-01    0.696E-02
DAV:   8    -0.425360738897E+03    0.36537E-03   -0.50220E-05   448   0.494E-02    0.168E-02
DAV:   9    -0.425360716922E+03    0.21974E-04   -0.12433E-05   480   0.537E-02    0.652E-03
DAV:  10    -0.425360660114E+03    0.56809E-04   -0.42780E-06   320   0.243E-02    0.315E-03
DAV:  11    -0.425360657137E+03    0.29769E-05   -0.52213E-06   296   0.874E-03    0.245E-03
DAV:  12    -0.425360656563E+03    0.57404E-06   -0.30052E-07   208   0.336E-03
   1 F= -.42536066E+03 E0= -.42536066E+03  d E =-.146038E-30
```

```
  FREE ENERGIE OF THE ION-ELECTRON SYSTEM (eV)
  ---------------------------------------------------
  free  energy   TOTEN  =      -425.36065656 eV

  energy  without entropy=     -425.36065656  energy(sigma->0) =     -425.36065656
 POSITION                                       TOTAL-FORCE (eV/Angst)
 -----------------------------------------------------------------------------------
      9.26499     -4.63250     -0.00000        -0.000181     -0.012889      0.003124
      4.63250     -0.00000     -4.63250         0.000712      0.000021      0.000640
      9.26499     -0.00000     -4.63250        -0.000101     -0.015056      0.003105
      9.26499      0.00000     -0.00000         0.000357      0.000126     -0.001067
      4.63250     -4.63250     -0.00000        -0.000241      0.000266      0.000207
      0.00000      0.00000      0.00000        -0.000281     -0.000624     -0.000517
      4.63250      0.00000     -0.00000        -0.000293     -0.000666     -0.000569
      4.63250     -4.63250     -4.63250        -0.000310      0.000276      0.000279
      9.26499     -4.63250     -4.63250         0.000362      0.000183     -0.001013
      9.26499      2.29836     -4.62355        -0.000070      0.069134     -0.017293
      4.63250     -2.31625     -4.63250        -0.000055      0.000168     -0.000586
      9.26499     -2.31625     -4.63250         0.000135     -0.002975     -0.000009
      9.26499     -2.31625     -0.00000         0.000143     -0.002997     -0.000065
      4.63250     -6.94875     -0.00000         0.000001      0.000041     -0.000749
      9.26499      2.31625     -0.00000        -0.000450      0.000107      0.001171
      4.63250     -2.31625     -0.00000         0.000369     -0.000173      0.000421
      4.63250     -6.94875     -4.63250         0.000396     -0.000298      0.000288
      4.63250      2.31625      0.00000        -0.000404      0.000021      0.001064
      9.26499     -4.63250     -2.31625        -0.000049     -0.006789      0.008846
      4.63250      0.00000     -6.94875        -0.000031      0.000258     -0.000237
      9.26499     -0.00000     -6.94875        -0.000024     -0.000534     -0.005322
      9.26499      0.00000     -2.31625         0.000093     -0.006858      0.009145
      4.63250     -4.63250     -2.31625         0.000370     -0.000783      0.000084
      9.26499     -4.63250      2.31625         0.000147     -0.000624     -0.005111
      4.63250      0.00000     -2.31625         0.000172      0.000341     -0.000080
      0.00000     -4.63250      2.31625        -0.000378      0.000297     -0.000095
      4.63250     -4.63250      2.31625        -0.000309      0.000258      0.000000
      6.94875     -4.63250      0.00000         0.007102     -0.003863     -0.001112
      2.31625      0.00000     -4.63250        -0.007127     -0.003561     -0.001154
      6.94875      0.00000     -4.63250        -0.007231     -0.003563     -0.001231
      6.94875     -0.00000      0.00000         0.000046      0.000135      0.000720
      2.31625     -4.63250      0.00000         0.000085     -0.000398      0.000264
     11.58124     -4.63250     -4.63250         0.000102      0.000111      0.000660
      2.31625     -0.00000     -0.00000        -0.000395      0.001018      0.000704
     11.58124      0.00000     -4.63250         0.007258     -0.003888     -0.001220
      6.94875     -4.63250     -4.63250         0.000134     -0.000377      0.000167
      6.94875     -6.94875     -2.31625         0.000917     -0.002775      0.001998
     11.58124      2.31625     -6.94875        -0.000750     -0.002768      0.001663
      6.94875     -2.31625     -6.94875         0.001011      0.000402      0.000321
      6.94875     -2.31625     -2.31625        -0.000540      0.001900     -0.001228
     11.58124     -2.31625     -2.31625        -0.000558      0.001903     -0.001225
      6.94875      2.31625     -2.31625        -0.000848     -0.002750      0.001722
      2.31625     -2.31625     -2.31625         0.000935     -0.002795      0.001982
      6.94875     -2.31625      2.31625        -0.001233      0.000651      0.001012
      2.31625     -6.94875      2.31625         0.001012      0.000388      0.000295
 -----------------------------------------------------------------------------------
    total drift:                                0.000120     -0.000427      0.000337
```

## Frequencies at the wave vectors that the supercell holds, in THz

(0.444, 0.111, 0.222): 2.19 2.30 2.74 3.39 3.46 3.91 4.04 4.83 5.47 5.51 5.54 6.79 7.58 7.81 8.13

(0.333, 0.333, −0.333): 2.48 2.48 2.74 3.16 3.23 3.23 5.10 5.10 5.45 5.45 5.46 6.81 7.20 7.20 8.54
